# Thermal conductivity of the lattice: LaYb2Ge3F19, polymorph S25

The nominal charges in LaYb2Ge3F19 are La +3, Yb +2, Ge +4 and F -1.

Thermal conductivity of the lattice of polymorph S25, from three-phonon and isotope scattering in the learned potential (phono3py, relaxation times, with the terms between branches)
| T (K) | Mean over directions (W/(m K)) | Share from coherence between branches |
| --- | --- | --- |
| 100 | 1.60 | 6% |
| 200 | 0.992 | 24% |
| 300 | 0.860 | 39% |
| 600 | 0.756 | 63% |
| 900 | 0.730 | 74% |

At 300 K, in W/(m K)
| Mean | Error bar | Along a | Along b | Along c | Mean with 30 nm grains |
| --- | --- | --- | --- | --- | --- |
| 0.86 | ±0.24 | 1.01 | 0.832 | 0.751 | 0.753 |

Sources of the error bar of S25, added in quadrature
| Source | Arithmetic | Change (W/(m K)) |
| --- | --- | --- |
| Mesh, carried on to an endless one | (0.860 − 0.782)/(∛(240/96) − 1) | 0.218 |
| Range of the constants | 0.886 − 0.782 | 0.104 |

Diffusivity κ/C and effusivity √(κC) of S25, from the mean conductivity and the harmonic heat capacity
| T (K) | κ (W/(m K)) | C (MJ/(m³ K)) | Diffusivity (mm²/s) | Effusivity (W √s/(m² K)) |
| --- | --- | --- | --- | --- |
| 100 | 1.60 | 1.20 | 1.34 | 1390 |
| 300 | 0.860 | 2.47 | 0.348 | 1460 |
| 600 | 0.756 | 2.84 | 0.266 | 1470 |

The modes of S25 at 300 K, with medians weighted by the heat carried as particles
| Median frequency (THz) | Speed (km/s) | Lifetime (ps) | Mean free path (nm) |
| --- | --- | --- | --- |
| 1.4 | 1.79 | 2.9 | 5.1 |

Anharmonicity of S25
| T (K) | Width ÷ frequency, capped at 100%, mean by heat capacity | Heat capacity in overdamped modes | Anharmonic share of the rms force |
| --- | --- | --- | --- |
| 100 | 1.2% | 0.0% | 19% |
| 300 | 3.3% | 0.0% | 25% |
| 600 | 6.5% | 0.0% | 37% |

Limits and warnings
The bar is the mean's alone, and covers the mesh and the range of the third-order constants, but those constants weren't tested against DFT for S25. It doesn't cover the harmonic supercell's size, four-phonon scattering, the shift of frequencies with temperature or defects, which may matter more.
The potential has no spins, so magnetic order, its heat capacity and its coupling to the lattice are left out.
No separate long-range electric term is added to the phonons, so the splitting of longitudinal from transverse optical modes is missing at Γ and rough near it.
The values are for a perfect crystal, and assume that the phase survives at each temperature.

Wall time and hardware
The test of anharmonicity, the third-order constants and phono3py's three runs, in the learned potential, for S25 (25 atoms in the cell): 689 s on one H100 and 20 CPU cores, both shared with up to five other calculations.


